# A search under pressure: Na3Li3In3Ga3Cu4C4

DFT here is VASP in r²SCAN+rVV10.

S740 at 5 GPa, as DFT relaxed it:
P-1; a 7.072, b 8.047, c 10.418, α 89.6, β 88.6, γ 89.3
Na 2i 0.918 0.386 0.887
Na 2i 0.577 0.359 0.081
Na 2i 0.416 0.110 0.888
Li 2i 0.730 0.677 0.758
Li 2i 0.188 0.811 0.757
Li 2i 0.913 0.873 0.925
In 2i 0.481 0.061 0.367
In 2i 0.130 0.145 0.656
In 2i 0.629 0.353 0.662
Ga 2i 0.029 0.560 0.618
Ga 2i 0.408 0.625 0.606
Ga 2i 0.913 0.867 0.608
Cu 2i 0.267 0.375 0.498
Cu 2i 0.779 0.132 0.505
Cu 2i 0.730 0.584 0.253
Cu 2i 0.212 0.919 0.246
C 2i 0.791 0.132 0.051
C 2i 0.256 0.382 0.927
C 2i 0.227 0.893 0.067
C 2i 0.755 0.651 0.955
Na has 4 or 5 C at 2.38–2.88 Å (uncounted ones from 2.88); Li has 1 or 3 C at 2.06–2.14 Å; Cu has 0 or 1 C at 1.89–1.90 Å; C–C contacts of 1.25–1.26 Å; In–Cu contacts of 2.59–2.60 Å.

VASP's OSZICAR for S740 at 5 GPa, and the stress from its OUTCAR, to which the script adds a correction for the finite basis (the Pulay stress):
       N       E                     dE             d eps       ncg     rms          rms(c)
DAV:   1    -0.406876092648E+03   -0.40688E+03   -0.11657E-02 17856   0.907E-02    0.178E+00
DAV:   2    -0.406876022436E+03    0.70212E-04   -0.15495E-04 16800   0.956E-02    0.168E+00
DAV:   3    -0.406875003297E+03    0.10191E-02   -0.13893E-03 18756   0.526E-01    0.462E-01
DAV:   4    -0.406875093678E+03   -0.90382E-04   -0.42120E-04 18252   0.226E-01    0.282E-01
DAV:   5    -0.406875108864E+03   -0.15185E-04   -0.95241E-05 17604   0.451E-02    0.287E-01
DAV:   6    -0.406875102264E+03    0.65993E-05   -0.24398E-05 13032   0.840E-02
   1 F= -.40687510E+03 E0= -.40686964E+03  d E =-.109192E-01
  in kB      43.30586    43.07377    43.14411    -0.09359     0.08653    -0.03060
  external pressure =       43.17 kB  Pullay stress =        0.00 kB

GaCu3 at 5 GPa, as DFT relaxed it:
Pmmn (origin choice 1); a 4.135, b 5.104, c 4.399, α 90.0, β 90.0, γ 90.0
Ga 2a 0.000 0.000 0.669
Cu 2b 0.000 0.500 0.669
Cu 4e 0.000 0.750 0.166
Ga has 12 neighbours at 2.53–2.55 Å; Cu has 12 neighbours at 2.53–2.56 Å.

VASP's OSZICAR for GaCu3 at 5 GPa, and the stress from its OUTCAR, to which the script adds a correction for the finite basis (the Pulay stress):
       N       E                     dE             d eps       ncg     rms          rms(c)
DAV:   1    -0.867112919999E+02   -0.86711E+02   -0.47718E+00 16040   0.318E+01    0.103E+01
DAV:   2    -0.863724519516E+02    0.33884E+00   -0.47920E+00 13672   0.507E+01    0.690E+00
DAV:   3    -0.861139281308E+02    0.25852E+00   -0.12280E+00 13704   0.326E+01    0.264E+00
DAV:   4    -0.860965011319E+02    0.17427E-01   -0.19956E-01 17108   0.101E+01    0.226E+00
DAV:   5    -0.861090190505E+02   -0.12518E-01   -0.11430E-01 17744   0.256E+00    0.299E+00
DAV:   6    -0.861071300661E+02    0.18890E-02   -0.15023E-02 17540   0.112E+00    0.480E+00
DAV:   7    -0.861092590629E+02   -0.21290E-02   -0.13914E-02 17856   0.188E+00    0.181E+00
DAV:   8    -0.861094172049E+02   -0.15814E-03   -0.25761E-03 15668   0.366E-01    0.169E+00
DAV:   9    -0.861087891973E+02    0.62801E-03   -0.53003E-04 15080   0.657E-01    0.680E-01
DAV:  10    -0.861088831278E+02   -0.93930E-04   -0.15389E-04 16624   0.214E-01    0.856E-01
DAV:  11    -0.861086077744E+02    0.27535E-03   -0.54535E-05 13904   0.801E-02    0.194E-01
DAV:  12    -0.861086488897E+02   -0.41115E-04   -0.11519E-05 13436   0.797E-02    0.322E-01
DAV:  13    -0.861085554222E+02    0.93467E-04   -0.16914E-05 13696   0.475E-02    0.446E-02
DAV:  14    -0.861085533688E+02    0.20534E-05   -0.23456E-06  9600   0.249E-02
   1 F= -.86108553E+02 E0= -.86099557E+02  d E =-.179931E-01
  in kB      34.99509    34.40312    35.03188     0.00000     0.00000     0.00000
  external pressure =       34.81 kB  Pullay stress =        0.00 kB

LiGaCu2 at 5 GPa, as DFT relaxed it:
Fm-3m; a 5.708, b 5.708, c 5.708, α 90.0, β 90.0, γ 90.0
Li 4b 0.500 0.000 0.000
Ga 4a 0.000 0.000 0.000
Cu 8c 0.250 0.750 0.750
Li has 8 neighbours at 2.47 Å; Ga has 14 neighbours at 2.47–2.85 Å; Cu has 14 neighbours at 2.47–2.85 Å.

VASP's OSZICAR for LiGaCu2 at 5 GPa, and the stress from its OUTCAR, to which the script adds a correction for the finite basis (the Pulay stress):
       N       E                     dE             d eps       ncg     rms          rms(c)
DAV:   1    -0.368617920427E+02   -0.36862E+02   -0.81273E-01  4576   0.816E+00    0.365E+00
DAV:   2    -0.368497055732E+02    0.12086E-01   -0.14785E-01  4552   0.633E+00    0.287E+00
DAV:   3    -0.368467559171E+02    0.29497E-02   -0.33783E-02  3408   0.323E+00    0.251E+00
DAV:   4    -0.368467528855E+02    0.30316E-05   -0.77532E-03  3912   0.131E+00    0.109E+00
DAV:   5    -0.368467087128E+02    0.44173E-04   -0.19387E-03  3904   0.534E-01    0.171E+00
DAV:   6    -0.368464646873E+02    0.24403E-03   -0.69825E-04  3928   0.127E-01    0.431E-01
DAV:   7    -0.368464116720E+02    0.53015E-04   -0.18428E-05  3816   0.287E-02    0.152E-01
DAV:   8    -0.368464027210E+02    0.89510E-05   -0.22894E-06  3680   0.142E-02    0.412E-02
DAV:   9    -0.368463999813E+02    0.27396E-05   -0.28541E-07  2768   0.571E-03    0.949E-03
DAV:  10    -0.368464004642E+02   -0.48286E-06   -0.59086E-08  2288   0.277E-03
   1 F= -.36846400E+02 E0= -.36842386E+02  d E =-.802842E-02
  in kB      43.44058    43.44058    43.44058     0.00000     0.00000    -0.00000
  external pressure =       43.44 kB  Pullay stress =        0.00 kB

Li4Ga3Cu at 5 GPa, as DFT relaxed it:
P-4m2; a 4.149, b 4.149, c 5.936, α 90.0, β 90.0, γ 90.0
Li 1d 0.000 0.000 0.500
Li 2g 0.500 0.000 0.740
Li 1b 0.500 0.500 0.000
Ga 2g 0.000 0.500 0.737
Ga 1a 0.000 0.000 0.000
Cu 1c 0.500 0.500 0.500
Li has 9 to 14 neighbours at 2.51–2.97 Å (uncounted ones from 2.93); Ga has 13 or 14 neighbours at 2.51–2.97 Å; Cu has 14 neighbours at 2.51–2.97 Å.

VASP's OSZICAR for Li4Ga3Cu at 5 GPa, and the stress from its OUTCAR, to which the script adds a correction for the finite basis (the Pulay stress):
       N       E                     dE             d eps       ncg     rms          rms(c)
DAV:   1    -0.627074969706E+02   -0.62707E+02   -0.35132E+00  7224   0.242E+01    0.719E+00
DAV:   2    -0.629875653946E+02   -0.28007E+00   -0.88845E+00  6724   0.372E+01    0.106E+01
DAV:   3    -0.623310036418E+02    0.65656E+00   -0.14389E+00  6736   0.163E+01    0.331E+00
DAV:   4    -0.623008718574E+02    0.30132E-01   -0.45762E-01  9240   0.609E+00    0.321E+00
DAV:   5    -0.623089803322E+02   -0.81085E-02   -0.69568E-02  7780   0.114E+00    0.435E+00
DAV:   6    -0.623064966218E+02    0.24837E-02   -0.21827E-02  7544   0.162E+00    0.517E+00
DAV:   7    -0.623057763649E+02    0.72026E-03   -0.76719E-03  7480   0.108E+00    0.999E+00
DAV:   8    -0.623118604906E+02   -0.60841E-02   -0.26593E-03  8544   0.489E-01    0.146E+01
DAV:   9    -0.623117293114E+02    0.13118E-03   -0.36396E-04  6340   0.169E-01    0.147E+01
DAV:  10    -0.623063434034E+02    0.53859E-02   -0.47393E-03  7236   0.149E+00    0.580E+00
DAV:  11    -0.623067168298E+02   -0.37343E-03   -0.88594E-04  7892   0.232E-01    0.571E+00
DAV:  12    -0.623109541776E+02   -0.42373E-02   -0.92148E-03  7088   0.127E+00    0.135E+00
DAV:  13    -0.623103755499E+02    0.57863E-03   -0.10076E-03  6944   0.681E-01    0.531E-01
DAV:  14    -0.623101674675E+02    0.20808E-03   -0.16366E-04  7604   0.161E-01    0.461E-01
DAV:  15    -0.623101475590E+02    0.19908E-04   -0.37598E-04  7588   0.461E-01    0.414E-01
DAV:  16    -0.623101897779E+02   -0.42219E-04   -0.24442E-04  7300   0.170E-01    0.476E-01
DAV:  17    -0.623100697873E+02    0.11999E-03   -0.22059E-05  7248   0.728E-02    0.153E-01
DAV:  18    -0.623101352163E+02   -0.65429E-04   -0.48079E-06  5024   0.425E-02    0.287E-01
DAV:  19    -0.623100894633E+02    0.45753E-04   -0.11221E-06  4652   0.154E-02    0.922E-02
DAV:  20    -0.623100847194E+02    0.47439E-05   -0.41376E-07  4652   0.843E-03    0.663E-02
DAV:  21    -0.623100748634E+02    0.98560E-05   -0.17575E-07  4348   0.125E-02    0.155E-02
DAV:  22    -0.623100729407E+02    0.19227E-05   -0.18020E-07  4080   0.818E-03
   1 F= -.62310073E+02 E0= -.62305358E+02  d E =-.942956E-02
  in kB      43.82654    43.82654    43.80477     0.00000     0.00000     0.00000
  external pressure =       43.82 kB  Pullay stress =        0.00 kB

NaIn at 5 GPa, as DFT relaxed it:
Fd-3m (origin choice 1); a 6.963, b 6.963, c 6.963, α 90.0, β 90.0, γ 90.0
Na 8a 0.500 0.000 0.500
In 8b 0.000 0.000 0.500
Na has 8 neighbours at 3.01 Å; In has 14 neighbours at 3.01–3.48 Å.

VASP's OSZICAR for NaIn at 5 GPa, and the stress from its OUTCAR, to which the script adds a correction for the finite basis (the Pulay stress):
       N       E                     dE             d eps       ncg     rms          rms(c)
DAV:   1    -0.518639277392E+02   -0.51864E+02   -0.11510E+00  3744   0.978E+00    0.163E+00
DAV:   2    -0.518679610575E+02   -0.40333E-02   -0.69230E-02  4056   0.438E+00    0.123E+00
DAV:   3    -0.518695185056E+02   -0.15574E-02   -0.12477E-02  3896   0.235E+00    0.147E-01
DAV:   4    -0.518692695083E+02    0.24900E-03   -0.12144E-03  3512   0.124E+00    0.887E-02
DAV:   5    -0.518692025082E+02    0.67000E-04   -0.16209E-04  3944   0.131E-01    0.202E-02
DAV:   6    -0.518691841886E+02    0.18320E-04   -0.13459E-05  3424   0.605E-02    0.129E-02
DAV:   7    -0.518692064761E+02   -0.22288E-04   -0.11385E-06  1944   0.155E-02    0.152E-03
DAV:   8    -0.518692072910E+02   -0.81485E-06   -0.38721E-07  1688   0.242E-02
   1 F= -.51869207E+02 E0= -.51867138E+02  d E =-.413820E-02
  in kB      51.77659    51.77659    51.77659     0.00000    -0.00000     0.00000
  external pressure =       51.78 kB  Pullay stress =        0.00 kB

LiC12 at 5 GPa, as DFT relaxed it:
Cmcm; a 7.381, b 4.261, c 13.103, α 90.0, β 90.0, γ 90.0
Li 4c 0.500 0.333 0.250
C 16h 0.833 0.001 0.617
C 16h 0.667 0.834 0.617
C 8f 0.500 0.334 0.617
C 8f 0.500 0.001 0.617
Li has 12 C at 2.25 Å; C–C contacts of 1.42 Å.

VASP's OSZICAR for LiC12 at 5 GPa, and the stress from its OUTCAR, to which the script adds a correction for the finite basis (the Pulay stress):
       N       E                     dE             d eps       ncg     rms          rms(c)
DAV:   1    -0.245425295057E+03   -0.24543E+03   -0.34613E+00  9964   0.149E+01    0.173E+00
DAV:   2    -0.245419716152E+03    0.55789E-02   -0.77027E-02 11592   0.118E+00    0.968E-01
DAV:   3    -0.245418238805E+03    0.14773E-02   -0.12980E-02 11792   0.596E-01    0.130E-01
DAV:   4    -0.245418443151E+03   -0.20435E-03   -0.82963E-04 11328   0.107E-01    0.491E-02
DAV:   5    -0.245418448413E+03   -0.52626E-05   -0.12404E-04 11416   0.524E-02    0.587E-03
DAV:   6    -0.245418449675E+03   -0.12615E-05   -0.16754E-05  8336   0.153E-02
   1 F= -.24541845E+03 E0= -.24541059E+03  d E =-.157136E-01
  in kB      44.21776    43.79116    47.88869     0.00000     0.00000     0.00000
  external pressure =       45.30 kB  Pullay stress =        0.00 kB
